# A search for the first reaction for Yb: Yb8Sm4Eu15

Its self-consistent runs, the preliminary ones and those for corrections included. Energies and band edges depend on the program, functional, cutoff and k-points. VASP's pressures are less well converged than its energies
| Program | Functional | Cutoff (eV) | Cell | Å³/atom | k-points | Energy (eV) | Pressure (GPa) | Largest force (eV/Å) |
| --- | --- | --- | --- | --- | --- | --- | --- | --- |
| VASP | r2scan+rvv10 (spin) | 500 | Ca12O16 | 13.862 | 8 | −306.23432 |  | 0.1547 |
| VASP | r2scan+rvv10 | 600 | Ca12O16 | 13.506 | 5 | −306.42726 | 0.030 | 0.0192 |
| VASP | r2scan+rvv10 | 600 | Ca12O16 | 13.506 | 18 | −306.42748 | −0.026 | 0.0198 |
| VASP | r2scan+rvv10 (spin) | 500 | Ca1O1 | 13.799 | 16 | −24.02246 |  | 0.0000 |
| VASP | r2scan+rvv10 | 600 | Ca1O1 | 13.624 | 10 | −24.03012 | 0.025 | 0.0000 |
| VASP | r2scan+rvv10 | 600 | Ca1O1 | 13.624 | 35 | −24.03063 | 0.027 | 0.0000 |
| VASP | r2scan+rvv10 (spin) | 500 | Ca16O16 | 13.839 | 12 | −382.68797 |  | 0.0697 |
| VASP | r2scan+rvv10 | 600 | Ca16O16 | 13.631 | 9 | −382.77116 | 0.007 | 0.0057 |
| VASP | r2scan+rvv10 | 600 | Ca16O16 | 13.631 | 24 | −382.77537 | −0.020 | 0.0050 |
| VASP | r2scan+rvv10 (spin) | 500 | Ca2O2 | 16.398 | 15 | −47.56735 |  | 0.0000 |
| VASP | r2scan+rvv10 | 600 | Ca2O2 | 16.190 | 12 | −47.57898 | 0.006 | 0.0000 |
| VASP | r2scan+rvv10 | 600 | Ca2O2 | 16.190 | 40 | −47.57949 | 0.013 | 0.0000 |
| VASP | r2scan+rvv10 (spin) | 500 | Yb1O1 | 13.408 | 16 | −46.96840 |  | 0.0000 |
| VASP | r2scan+rvv10 | 600 | Yb1O1 | 13.317 | 35 | −46.99202 | 0.148 | 0.0000 |
| VASP | r2scan+rvv10 (spin) | 500 | Yb1O1 | 13.317 | 29 | −46.97009 |  | 0.0000 |
| VASP | r2scan+rvv10 | 500 | Yb1O1 | 13.317 | 29 | −46.97006 |  | 0.0000 |
| VASP | r2scan+rvv10 | 600 | Yb1O1 | 13.317 | 145 | −46.99169 | 0.143 | 0.0000 |
| VASP | r2scan+rvv10 (spin) | 500 | Yb1 | 33.391 | 16 | −34.68661 |  | 0.0000 |
| VASP | r2scan+rvv10 | 600 | Yb1 | 32.602 | 29 | −34.71670 | 0.051 | 0.0000 |
| VASP | r2scan+rvv10 (spin) | 500 | Yb1 | 32.602 | 56 | −34.68611 |  | 0.0000 |
| VASP | r2scan+rvv10 | 500 | Yb1 | 32.602 | 56 | −34.68611 |  | 0.0000 |
| VASP | r2scan+rvv10 | 600 | Yb1 | 32.602 | 120 | −34.71598 | −0.144 | 0.0000 |
| VASP | r2scan+rvv10 (spin) | 500 | Yb1 | 33.476 | 10 | −34.67954 |  | 0.0000 |
| VASP | r2scan+rvv10 | 600 | Yb1 | 33.931 | 10 | −34.70739 | −0.070 | 0.0000 |
| VASP | r2scan+rvv10 | 600 | Yb1 | 33.931 | 72 | −34.68423 | −0.148 | 0.0000 |
| VASP | r2scan+rvv10 (spin) | 500 | Yb1 | 33.931 | 56 | −34.65835 |  | 0.0000 |
| VASP | r2scan+rvv10 | 500 | Yb1 | 33.931 | 56 | −34.65835 |  | 0.0000 |
| VASP | r2scan+rvv10 | 600 | Yb1 | 33.931 | 120 | −34.68465 | −0.101 | 0.0000 |
